# Charges and bonding: Cs5K5Rb6Tl5Au6Cl18F9, polymorph S7

Calculated with VASP (r²SCAN+rVV10, r²SCAN and HSE06).

The nominal charges in Cs5K5Rb6Tl5Au6Cl18F9 are Cs +1, K +1, Rb +1, Tl +1, Au +1, Cl -1 and F -1.

Charges and bonding of Cs5K5Rb6Tl5Au6Cl18F9 in polymorph S7
Structure: S12 (P1), 54 atoms
Method: Bader basins of the density in r²SCAN with rVV10, by critic2

Bader charges (e) and basin volumes (Å³), as each element's mean (± is the change with lighter settings and to HSE06, and at least 0.01)
Cs: +0.87 ± 0.01, nominal charge +1, volume 36.9, sites from +0.86 to +0.88
Rb: +0.86 ± 0.01, nominal charge +1, volume 28.0, sites from +0.85 to +0.87
K: +0.86 ± 0.01, nominal charge +1, volume 20.6
Tl: +0.74 ± 0.03, nominal charge +1, volume 32.2, sites from +0.71 to +0.78
Au: +0.26 ± 0.01, nominal charge +1, volume 29.4, sites from +0.23 to +0.28
Cl: -0.64 ± 0.01, nominal charge -1, volume 33.7, sites from -0.84 to -0.54
F: -0.83 ± 0.01, nominal charge -1, volume 17.5, sites from -0.88 to -0.81
Nominal charges are assumed with the formula, for every polymorph alike, and need not be this structure's oxidation states

Hirshfeld charges (e), as each element's mean
Cs +0.26, Rb +0.26, K +0.24, Tl +0.32, Au +0.20, Cl -0.19, F -0.39

Least density on the line between neighbours (e/Å³), as a mean, with their mean distance and the ELF there
Au–Cl: 0.71 at 2.29 Å, ELF 0.33
Tl–F: 0.34 at 2.37 Å, ELF 0.11
Au–Au: 0.25 at 2.92 Å, ELF 0.16
Tl–Cl: 0.17 at 3.01 Å, ELF 0.12
K–F: 0.15 at 2.56 Å, ELF 0.04
Tl–Au: 0.14 at 3.28 Å, ELF 0.12
Rb–F: 0.13 at 2.75 Å, ELF 0.04
Cs–F: 0.12 at 2.95 Å, ELF 0.04

Range of the smooth density's electrostatic energy at the nuclei, among each element's sites (eV; not core levels: no exchange, correlation or one-centre terms)
Cs 0.52, Rb 0.68, K 0.68, Tl 0.94, Au 0.38, Cl 2.03, F 1.19

Wall time and hardware
Rough PBE steps, only to start the orbitals (for the charges), in VASP at 600 eV, 54 atoms of S12 (P1), 8 k-points, 312 bands: 727 s on 16 CPU cores (AMD EPYC)
r²SCAN+rVV10, self-consistent (for the charges), in VASP at 600 eV, 54 atoms of S12 (P1), 8 k-points, 312 bands: 1402 s on 16 CPU cores (AMD EPYC)
r²SCAN+rVV10, ELF of converged orbitals (for the charges), in VASP at 600 eV, 54 atoms of S12 (P1), 8 k-points, 312 bands: 27 s on 16 CPU cores (AMD EPYC)
Rough PBE steps, only to start the orbitals (for the charges' error bars), in VASP at 500 eV, 54 atoms of S12 (P1), 1 k-point, 312 bands: 154 s on 16 CPU cores (AMD EPYC)
r²SCAN, self-consistent (for the charges' error bars), in VASP at 500 eV, 54 atoms of S12 (P1), 1 k-point, 312 bands: 305 s on 16 CPU cores (AMD EPYC)
HSE06, self-consistent from converged r²SCAN orbitals (for the charges' error bars), in VASP at 500 eV, 54 atoms of S12 (P1), 1 k-point, 288 bands: 1211 s on 16 CPU cores (AMD EPYC)
Bader basins in critic2, 54 atoms of S12 (P1), grid 180×180×192: 20.0 s with 16 CPU threads (AMD EPYC)
Hirshfeld charges in critic2, 54 atoms of S12 (P1), grid 180×180×192: 52.9 s with 16 CPU threads (AMD EPYC)
